# A search for the easiest hydrolysis for F1-1: K6CaPbSe4O12F2

Its self-consistent runs, the preliminary ones and those for corrections included. Energies and band edges depend on the cutoff and k-points, and different programs and functionals share no zero
| Program | Functional | Cutoff (eV) | Cell | Å³/atom | k-points | Energy (eV) | Pressure (GPa) | Largest force (eV/Å) |
| --- | --- | --- | --- | --- | --- | --- | --- | --- |
| VASP | r2scan+rvv10 (spin) | 500 | Ca1F2 | 13.533 | 10 | −30.16720 |  | 0.0000 |
| VASP | r2scan+rvv10 | 600 | Ca1F2 | 13.219 | 8 | −30.17697 | 0.034 | 0.0000 |
| VASP | r2scan+rvv10 | 600 | Ca1F2 | 13.219 | 29 | −30.17707 | 0.015 | 0.0000 |
| VASP | r2scan+rvv10 (spin) | 500 | K4Se2O6 | 18.960 | 8 | −115.28566 |  | 0.1335 |
| VASP | r2scan+rvv10 | 600 | K4Se2O6 | 18.366 | 6 | −115.31293 | −0.014 | 0.0035 |
| VASP | r2scan+rvv10 | 600 | K4Se2O6 | 18.366 | 23 | −115.31324 | 0.005 | 0.0033 |
| VASP | r2scan+rvv10 (spin) | 500 | Pb2Se2O6 | 15.970 | 14 | −185.67066 |  | 0.1150 |
| VASP | r2scan+rvv10 | 600 | Pb2Se2O6 | 15.567 | 11 | −185.69575 | 0.042 | 0.0100 |
| VASP | r2scan+rvv10 | 600 | Pb2Se2O6 | 15.567 | 48 | −185.69539 | 0.017 | 0.0103 |
| VASP | r2scan+rvv10 | 600 | O1H2 | 650.000 | 1 | −15.06425 | −0.002 | 0.0013 |
| VASP | r2scan+rvv10 | 600 | O1H2 | 650.000 | 1 | −15.06427 | −0.002 | 0.0012 |
| VASP | r2scan+rvv10 | 600 | F1H1 | 975.000 | 1 | −9.02222 | 0.001 | 0.0006 |
| VASP | r2scan+rvv10 | 600 | F1H1 | 975.000 | 1 | −9.02222 | 0.001 | 0.0008 |
| VASP | r2scan+rvv10 (spin) | 500 | K2H2F4 | 13.261 | 12 | −54.07195 |  | 0.0309 |
| VASP | r2scan+rvv10 | 600 | K2H2F4 | 12.901 | 6 | −54.07648 | −0.040 | 0.0011 |
| VASP | r2scan+rvv10 | 600 | K2H2F4 | 12.901 | 27 | −54.07661 | −0.019 | 0.0011 |
| VASP | r2scan+rvv10 (spin) | 500 | H8Pb12O16 | 17.515 | 4 | −829.45728 |  | 0.1704 |
| VASP | r2scan+rvv10 | 600 | H8Pb12O16 | 16.287 | 4 | −829.68904 | 0.003 | 0.0266 |
| VASP | r2scan+rvv10 | 600 | H8Pb12O16 | 16.287 | 9 | −829.68905 | −0.046 | 0.0274 |
| VASP | r2scan+rvv10 (spin) | 500 | K2Ca1Se2O6 | 16.589 | 5 | −111.32068 |  | 0.1842 |
| VASP | r2scan+rvv10 | 600 | K2Ca1Se2O6 | 16.227 | 5 | −111.33976 | 0.027 | 0.0061 |
| VASP | r2scan+rvv10 | 600 | K2Ca1Se2O6 | 16.227 | 20 | −111.33979 | 0.014 | 0.0060 |
| VASP | r2scan+rvv10 (spin) | 500 | K2H2Se2O6 | 14.283 | 19 | −102.00519 |  | 0.1883 |
| VASP | r2scan+rvv10 | 600 | K2H2Se2O6 | 13.694 | 14 | −102.04801 | −0.005 | 0.0150 |
| VASP | r2scan+rvv10 | 600 | K2H2Se2O6 | 13.694 | 68 | −102.04808 | −0.040 | 0.0148 |
| VASP | r2scan+rvv10 (spin) | 500 | Pb1Se1 | 29.580 | 10 | −71.07349 |  | 0.0000 |
| VASP | r2scan+rvv10 | 600 | Pb1Se1 | 28.992 | 8 | −71.06243 | 0.111 | 0.0000 |
| VASP | r2scan+rvv10 | 600 | Pb1Se1 | 28.974 | 10 | −71.08074 | −0.006 | 0.0000 |
| VASP | r2scan+rvv10 | 600 | Pb1Se1 | 28.974 | 20 | −71.07363 | 0.083 | 0.0000 |
| VASP | r2scan+rvv10 (spin) | 500 | Pb6Se2O10 | 18.627 | 8 | −441.39458 |  | 0.2064 |
| VASP | r2scan+rvv10 | 600 | Pb6Se2O10 | 17.909 | 5 | −441.43919 | 0.006 | 0.0108 |
| VASP | r2scan+rvv10 | 600 | Pb6Se2O10 | 17.909 | 19 | −441.46623 | −0.045 | 0.0135 |
| VASP | r2scan+rvv10 (spin) | 500 | Pb8Se8O24 | 16.128 | 5 | −742.68231 |  | 0.1738 |
| VASP | r2scan+rvv10 | 600 | Pb8Se8O24 | 15.611 | 4 | −742.81296 | 0.025 | 0.0294 |
| VASP | r2scan+rvv10 | 600 | Pb8Se8O24 | 15.611 | 14 | −742.81479 | −0.004 | 0.0306 |
| VASP | r2scan+rvv10 (spin) | 500 | K2H6Pb1O6 | 10.917 | 10 | −146.40908 |  | 0.1508 |
| VASP | r2scan+rvv10 | 600 | K2H6Pb1O6 | 10.609 | 6 | −146.45815 | −0.015 | 0.0328 |
| VASP | r2scan+rvv10 | 600 | K2H6Pb1O6 | 10.609 | 30 | −146.45983 | −0.149 | 0.0324 |
